# Valence photoemission: VXe2Se3N, polymorph S1 (part 1 of 2)

The nominal charges in VXe2Se3N are V +5, Xe +2, Se -2 and N -3.

An X-ray ejects a valence electron from close to a nucleus, where its orbital is much as in the free atom. So the spectrum is the density of filled states, with each element's s, p, d and f parts weighted by that atomic shell's cross-section: I(E) = Σ (σ/s) × D(E), with s the share that is explained below. The weights fall at different rates as the photons harden, so two photon energies tell the orbitals apart.

The states are from r²SCAN, at a cutoff of 500 eV, on the structure that r²SCAN+rVV10 relaxed, and are repeated in LAK, a meta-GGA of another design, for an error bar. Their energies are Kohn–Sham levels, which put localised bands at too small a binding energy. Spin–orbit splitting, satellites, lifetimes and the angle of emission are left out. Spectra are broadened to 0.6 eV at half height.

A cross-section is for a whole electron, while D(E) counts only the part of each state that lies inside the atoms' spheres. So each cross-section is divided by the share of the free atom's orbital that lies inside the same sphere. That is rough where the share is small, as for a cation's empty outer shells.

Nothing bound by more than 34 eV is shown.

Polymorph S1 has the space group P1 and 56 atoms in its cell. Taken as metals: VXe2Se3N, VN.

Spins in S1 are collinear and opposed, the lowest order found in this cell. The atoms of S1 stay where they were relaxed with parallel spins, and ± leaves out relaxing them again. No phase here has a Hubbard U.

For reference, V2Se9, Xe, VN and N2 are relaxed in the same way and put through the same calculation. They made up the lowest mixture of competing phases at 0 K in the learned potential of the structure search. DFT may favour another mixture, so a sample that split could hold other phases, with other spectra.

The cross-sections are calculated for free atoms in their ground configurations, in the Hartree–Fock–Slater model, without relativity. For each electron of a shell l they are σ = (4π²αω/3)[l R(l − 1)² + (l + 1) R(l + 1)²]/(2l + 1), with R the radial dipole integral to the continuum. Each orbital is given the cross-section of the element's outermost shell of that kind. Where the filled s or p shell beneath is in the valence too, states within 6 eV of that deep band's peak are given the deep shell's cross-section instead. A d or f part with no such shell in the valence is mostly the neighbours' tails, and gets no weight.

| Shell | Level in the free atom (eV) | Barns per electron at 1.5 keV | Barns per electron at 6 keV | Radius set for the sphere (Å) | Share inside it |
| --- | --- | --- | --- | --- | --- |
| N 2s | -23.1 | 576 | 10.3 | 0.85 | 0.757 |
| N 2p | -11.5 | 28.1 | 0.124 | 0.85 | 0.681 |
| V 4s | -6.6 | 262 | 11.9 | 1.45 | 0.361 |
| V 4p | -3.5 | 66.4 | 1 | 1.45 | 0.122 |
| V 3d | -9.8 | 137 | 0.454 | 1.45 | 0.957 |
| Se 4s | -20.4 | 1070 | 63.6 | 1.2 | 0.805 |
| Se 4p | -9.6 | 695 | 18 | 1.2 | 0.602 |
| Xe 5s | -21.8 | 1110 | 76.7 | 1.4 | 0.882 |
| Xe 5p | -11.4 | 899 | 43 | 1.4 | 0.739 |

## VXe2Se3N, polymorph S1

In r²SCAN, on a 6×4×2 mesh, the Fermi level is at 0.9095 eV. The settings and the last cycles are below, and then, as a sample of VASP's projections, those of the highest filled band of spin up at the first k-point. The atoms are 8 N, 8 V, 24 Se, 16 Xe, in that order.

```
ENCUT = 500
ISMEAR = 0
SIGMA = 0.1
ISPIN = 2
METAGGA = R2SCAN
LORBIT = 1
RWIGS = 0.85 1.45 1.2 1.4

       N       E                     dE             d eps       ncg     rms          rms(c)
DAV:  25    -0.945825278383E+03    0.76005E-04   -0.33384E-04 34515   0.880E-02    0.208E-02
DAV:  26    -0.945825247039E+03    0.31344E-04   -0.11358E-04 24000   0.757E-02
   1 F= -.94582525E+03 E0= -.94579444E+03  d E =-.616223E-01  mag=    -4.8733

band   205 # energy    0.77466081 # occ.  0.97169026
ion      s     py     pz     px    dxy    dyz    dz2    dxz  x2-y2  fy3x2   fxyz   fyz2    fz3   fxz2   fzx2    fx3    tot
    1  0.000  0.000  0.000  0.000  0.000  0.000  0.000  0.000  0.000  0.000  0.000  0.000  0.000  0.000  0.000  0.000  0.000
    2  0.000  0.000  0.000  0.000  0.000  0.000  0.000  0.000  0.000  0.000  0.000  0.000  0.000  0.000  0.000  0.000  0.000
    3  0.000  0.000  0.000  0.000  0.000  0.000  0.000  0.000  0.000  0.000  0.000  0.000  0.000  0.000  0.000  0.000  0.000
    4  0.000  0.000  0.000  0.000  0.000  0.000  0.000  0.000  0.000  0.000  0.000  0.000  0.000  0.000  0.000  0.000  0.000
    5  0.000  0.000  0.000  0.000  0.000  0.000  0.000  0.000  0.000  0.000  0.000  0.000  0.000  0.000  0.000  0.000  0.000
    6  0.000  0.000  0.000  0.000  0.000  0.000  0.000  0.000  0.000  0.000  0.000  0.000  0.000  0.000  0.000  0.000  0.000
    7  0.000  0.000  0.000  0.000  0.000  0.000  0.000  0.000  0.000  0.000  0.000  0.000  0.000  0.000  0.000  0.000  0.000
    8  0.000  0.000  0.000  0.000  0.000  0.000  0.000  0.000  0.000  0.000  0.000  0.000  0.000  0.000  0.000  0.000  0.000
    9  0.000  0.000  0.000  0.002  0.025  0.000  0.000  0.005  0.000  0.000  0.001  0.000  0.000  0.001  0.000  0.000  0.034
   10  0.000  0.000  0.000  0.005  0.003  0.000  0.005  0.006  0.004  0.000  0.000  0.000  0.000  0.002  0.000  0.000  0.026
   11  0.000  0.000  0.000  0.002  0.018  0.000  0.000  0.008  0.000  0.000  0.001  0.000  0.000  0.001  0.000  0.000  0.030
   12  0.000  0.000  0.000  0.002  0.026  0.000  0.001  0.005  0.000  0.000  0.001  0.000  0.000  0.001  0.000  0.000  0.035
   13  0.000  0.000  0.000  0.005  0.003  0.000  0.003  0.005  0.001  0.000  0.000  0.000  0.000  0.002  0.000  0.000  0.019
   14  0.000  0.000  0.000  0.002  0.018  0.000  0.001  0.008  0.000  0.000  0.001  0.000  0.000  0.001  0.000  0.000  0.031
   15  0.000  0.000  0.000  0.005  0.004  0.000  0.005  0.006  0.003  0.000  0.000  0.000  0.000  0.002  0.000  0.000  0.024
   16  0.000  0.000  0.000  0.005  0.002  0.000  0.003  0.005  0.000  0.000  0.000  0.000  0.000  0.002  0.000  0.000  0.017
   17  0.000  0.000  0.000  0.000  0.000  0.000  0.000  0.000  0.000  0.000  0.000  0.000  0.000  0.000  0.000  0.000  0.000
   18  0.000  0.000  0.000  0.018  0.000  0.000  0.000  0.000  0.000  0.000  0.000  0.000  0.000  0.000  0.000  0.000  0.019
   19  0.000  0.000  0.000  0.003  0.000  0.000  0.000  0.000  0.000  0.000  0.000  0.000  0.000  0.000  0.000  0.000  0.004
   20  0.000  0.000  0.000  0.048  0.000  0.000  0.000  0.000  0.000  0.000  0.000  0.000  0.000  0.000  0.000  0.000  0.049
   21  0.000  0.000  0.000  0.023  0.000  0.000  0.000  0.000  0.000  0.000  0.000  0.000  0.000  0.000  0.000  0.000  0.023
   22  0.000  0.000  0.000  0.028  0.000  0.000  0.000  0.000  0.000  0.000  0.000  0.000  0.000  0.000  0.000  0.000  0.028
   23  0.000  0.000  0.000  0.000  0.000  0.000  0.000  0.000  0.000  0.000  0.000  0.000  0.000  0.000  0.000  0.000  0.001
   24  0.000  0.000  0.000  0.017  0.000  0.000  0.000  0.000  0.000  0.000  0.000  0.000  0.000  0.000  0.000  0.000  0.018
   25  0.000  0.000  0.001  0.003  0.000  0.000  0.000  0.000  0.000  0.000  0.000  0.000  0.000  0.000  0.000  0.000  0.004
   26  0.000  0.000  0.000  0.020  0.000  0.000  0.000  0.000  0.000  0.000  0.000  0.000  0.000  0.000  0.000  0.000  0.021
   27  0.000  0.000  0.000  0.026  0.000  0.000  0.000  0.000  0.000  0.000  0.000  0.000  0.000  0.000  0.000  0.000  0.026
   28  0.000  0.000  0.001  0.030  0.000  0.000  0.000  0.000  0.000  0.000  0.000  0.000  0.000  0.000  0.000  0.000  0.031
   29  0.000  0.000  0.001  0.004  0.000  0.000  0.000  0.000  0.000  0.000  0.000  0.000  0.000  0.000  0.000  0.000  0.005
   30  0.000  0.000  0.000  0.047  0.000  0.000  0.000  0.001  0.000  0.000  0.000  0.000  0.000  0.000  0.000  0.000  0.048
   31  0.000  0.000  0.000  0.000  0.000  0.000  0.000  0.000  0.000  0.000  0.000  0.000  0.000  0.000  0.000  0.000  0.001
   32  0.000  0.000  0.000  0.017  0.000  0.000  0.000  0.000  0.000  0.000  0.000  0.000  0.000  0.000  0.000  0.000  0.018
   33  0.000  0.000  0.001  0.030  0.000  0.000  0.000  0.000  0.000  0.000  0.000  0.000  0.000  0.000  0.000  0.000  0.031
   34  0.000  0.000  0.000  0.030  0.000  0.000  0.000  0.000  0.000  0.000  0.000  0.000  0.000  0.000  0.000  0.000  0.030
   35  0.000  0.000  0.000  0.003  0.000  0.000  0.000  0.000  0.000  0.000  0.000  0.000  0.000  0.000  0.000  0.000  0.004
   36  0.000  0.000  0.000  0.048  0.000  0.000  0.000  0.000  0.000  0.000  0.000  0.000  0.000  0.000  0.000  0.000  0.049
   37  0.000  0.000  0.000  0.000  0.000  0.000  0.000  0.000  0.000  0.000  0.000  0.000  0.000  0.000  0.000  0.000  0.000
   38  0.000  0.000  0.000  0.047  0.000  0.000  0.000  0.001  0.000  0.000  0.000  0.000  0.000  0.000  0.000  0.000  0.048
   39  0.000  0.000  0.000  0.030  0.000  0.000  0.000  0.000  0.000  0.000  0.000  0.000  0.000  0.000  0.000  0.000  0.030
   40  0.000  0.000  0.000  0.024  0.000  0.000  0.000  0.000  0.000  0.000  0.000  0.000  0.000  0.000  0.000  0.000  0.024
   41  0.000  0.000  0.000  0.000  0.000  0.000  0.000  0.000  0.000  0.000  0.000  0.000  0.000  0.000  0.000  0.000  0.000
   42  0.000  0.000  0.000  0.000  0.000  0.000  0.000  0.000  0.000  0.000  0.000  0.000  0.000  0.000  0.000  0.000  0.000
   43  0.000  0.000  0.000  0.000  0.000  0.000  0.000  0.000  0.000  0.000  0.000  0.000  0.000  0.000  0.000  0.000  0.000
   44  0.000  0.000  0.000  0.000  0.000  0.000  0.000  0.000  0.000  0.000  0.000  0.000  0.000  0.000  0.000  0.000  0.000
   45  0.000  0.000  0.000  0.000  0.000  0.000  0.000  0.000  0.000  0.000  0.000  0.000  0.000  0.000  0.000  0.000  0.000
   46  0.000  0.000  0.000  0.000  0.000  0.000  0.000  0.000  0.000  0.000  0.000  0.000  0.000  0.000  0.000  0.000  0.000
   47  0.000  0.000  0.000  0.000  0.000  0.000  0.000  0.000  0.000  0.000  0.000  0.000  0.000  0.000  0.000  0.000  0.000
   48  0.000  0.000  0.000  0.000  0.000  0.000  0.000  0.000  0.000  0.000  0.000  0.000  0.000  0.000  0.000  0.000  0.000
   49  0.000  0.000  0.000  0.000  0.000  0.000  0.000  0.000  0.000  0.000  0.000  0.000  0.000  0.000  0.000  0.000  0.000
   50  0.000  0.000  0.000  0.000  0.000  0.000  0.000  0.000  0.000  0.000  0.000  0.000  0.000  0.000  0.000  0.000  0.000
   51  0.000  0.000  0.000  0.000  0.000  0.000  0.000  0.000  0.000  0.000  0.000  0.000  0.000  0.000  0.000  0.000  0.000
   52  0.000  0.000  0.000  0.000  0.000  0.000  0.000  0.000  0.000  0.000  0.000  0.000  0.000  0.000  0.000  0.000  0.000
   53  0.000  0.000  0.000  0.000  0.000  0.000  0.000  0.000  0.000  0.000  0.000  0.000  0.000  0.000  0.000  0.000  0.000
   54  0.000  0.000  0.000  0.000  0.000  0.000  0.000  0.000  0.000  0.000  0.000  0.000  0.000  0.000  0.000  0.000  0.000
   55  0.000  0.000  0.000  0.000  0.000  0.000  0.000  0.000  0.000  0.000  0.000  0.000  0.000  0.000  0.000  0.000  0.000
   56  0.000  0.000  0.000  0.000  0.000  0.000  0.000  0.000  0.000  0.000  0.000  0.000  0.000  0.000  0.000  0.000  0.000
tot    0.000  0.002  0.006  0.526  0.100  0.001  0.017  0.052  0.009  0.000  0.005  0.000  0.000  0.010  0.000  0.000  0.729
```

In LAK, on a 6×4×2 mesh, the Fermi level is at 0.9986 eV. The settings and the last cycles are below, and then, as a sample of VASP's projections, those of the highest filled band of spin up at the first k-point. The atoms are 8 N, 8 V, 24 Se, 16 Xe, in that order.

```
ENCUT = 500
ISMEAR = 0
SIGMA = 0.1
ISPIN = 2
METAGGA = LAK
LORBIT = 1
RWIGS = 0.85 1.45 1.2 1.4

       N       E                     dE             d eps       ncg     rms          rms(c)
DAV:  24     0.831078643082E+03    0.14087E-03   -0.25320E-04 33360   0.936E-02    0.180E-02
DAV:  25     0.831078684798E+03    0.41716E-04   -0.22842E-04 29490   0.825E-02
   1 F= 0.83107868E+03 E0= 0.83110393E+03  d E =-.504982E-01  mag=    -4.7319

band   205 # energy    0.83420694 # occ.  0.98996931
ion      s     py     pz     px    dxy    dyz    dz2    dxz  x2-y2  fy3x2   fxyz   fyz2    fz3   fxz2   fzx2    fx3    tot
    1  0.000  0.000  0.000  0.000  0.000  0.000  0.000  0.000  0.000  0.000  0.000  0.000  0.000  0.000  0.000  0.000  0.000
    2  0.000  0.000  0.000  0.000  0.000  0.000  0.000  0.000  0.000  0.000  0.000  0.000  0.000  0.000  0.000  0.000  0.000
    3  0.000  0.000  0.000  0.000  0.000  0.000  0.000  0.000  0.000  0.000  0.000  0.000  0.000  0.000  0.000  0.000  0.000
    4  0.000  0.000  0.000  0.000  0.000  0.000  0.000  0.000  0.000  0.000  0.000  0.000  0.000  0.000  0.000  0.000  0.000
    5  0.000  0.000  0.000  0.000  0.000  0.000  0.000  0.000  0.000  0.000  0.000  0.000  0.000  0.000  0.000  0.000  0.000
    6  0.000  0.000  0.000  0.000  0.000  0.000  0.000  0.000  0.000  0.000  0.000  0.000  0.000  0.000  0.000  0.000  0.000
    7  0.000  0.000  0.000  0.000  0.000  0.000  0.000  0.000  0.000  0.000  0.000  0.000  0.000  0.000  0.000  0.000  0.000
    8  0.000  0.000  0.000  0.000  0.000  0.000  0.000  0.000  0.000  0.000  0.000  0.000  0.000  0.000  0.000  0.000  0.000
    9  0.000  0.000  0.000  0.002  0.027  0.000  0.000  0.005  0.000  0.000  0.001  0.000  0.000  0.001  0.000  0.000  0.036
   10  0.000  0.000  0.000  0.005  0.003  0.000  0.005  0.006  0.004  0.000  0.000  0.000  0.000  0.002  0.000  0.000  0.025
   11  0.000  0.000  0.000  0.002  0.018  0.000  0.000  0.008  0.000  0.000  0.001  0.000  0.000  0.001  0.000  0.000  0.031
   12  0.000  0.000  0.000  0.002  0.028  0.000  0.001  0.005  0.000  0.000  0.001  0.000  0.000  0.001  0.000  0.000  0.038
   13  0.000  0.000  0.000  0.005  0.003  0.000  0.003  0.005  0.001  0.000  0.000  0.000  0.000  0.002  0.000  0.000  0.019
   14  0.000  0.000  0.000  0.002  0.019  0.000  0.000  0.007  0.000  0.000  0.001  0.000  0.000  0.001  0.000  0.000  0.031
   15  0.000  0.000  0.000  0.005  0.004  0.000  0.004  0.005  0.003  0.000  0.000  0.000  0.000  0.002  0.000  0.000  0.023
   16  0.000  0.000  0.000  0.005  0.001  0.000  0.003  0.005  0.000  0.000  0.000  0.000  0.000  0.002  0.000  0.000  0.016
   17  0.000  0.000  0.000  0.000  0.000  0.000  0.000  0.000  0.000  0.000  0.000  0.000  0.000  0.000  0.000  0.000  0.000
   18  0.000  0.000  0.000  0.018  0.000  0.000  0.000  0.000  0.000  0.000  0.000  0.000  0.000  0.000  0.000  0.000  0.019
   19  0.000  0.000  0.000  0.003  0.000  0.000  0.000  0.000  0.000  0.000  0.000  0.000  0.000  0.000  0.000  0.000  0.004
   20  0.000  0.000  0.000  0.045  0.000  0.000  0.000  0.000  0.000  0.000  0.000  0.000  0.000  0.000  0.000  0.000  0.046
   21  0.000  0.000  0.000  0.021  0.000  0.000  0.000  0.000  0.000  0.000  0.000  0.000  0.000  0.000  0.000  0.000  0.021
   22  0.000  0.000  0.000  0.027  0.000  0.000  0.000  0.000  0.000  0.000  0.000  0.000  0.000  0.000  0.000  0.000  0.027
   23  0.000  0.000  0.000  0.000  0.000  0.000  0.000  0.000  0.000  0.000  0.000  0.000  0.000  0.000  0.000  0.000  0.001
   24  0.000  0.000  0.000  0.017  0.000  0.000  0.000  0.000  0.000  0.000  0.000  0.000  0.000  0.000  0.000  0.000  0.018
   25  0.000  0.000  0.001  0.004  0.000  0.000  0.000  0.000  0.000  0.000  0.000  0.000  0.000  0.000  0.000  0.000  0.005
   26  0.000  0.000  0.000  0.022  0.000  0.000  0.000  0.000  0.000  0.000  0.000  0.000  0.000  0.000  0.000  0.000  0.022
   27  0.000  0.000  0.000  0.025  0.000  0.000  0.000  0.000  0.000  0.000  0.000  0.000  0.000  0.000  0.000  0.000  0.025
   28  0.000  0.000  0.001  0.030  0.000  0.000  0.000  0.000  0.000  0.000  0.000  0.000  0.000  0.000  0.000  0.000  0.031
   29  0.000  0.000  0.001  0.005  0.000  0.000  0.000  0.000  0.000  0.000  0.000  0.000  0.000  0.000  0.000  0.000  0.006
   30  0.000  0.000  0.000  0.045  0.000  0.000  0.000  0.001  0.000  0.000  0.000  0.000  0.000  0.000  0.000  0.000  0.046
   31  0.000  0.000  0.000  0.000  0.000  0.000  0.000  0.000  0.000  0.000  0.000  0.000  0.000  0.000  0.000  0.000  0.001
   32  0.000  0.000  0.000  0.019  0.000  0.000  0.000  0.000  0.000  0.000  0.000  0.000  0.000  0.000  0.000  0.000  0.020
   33  0.000  0.000  0.001  0.031  0.000  0.000  0.000  0.000  0.000  0.000  0.000  0.000  0.000  0.000  0.000  0.000  0.032
   34  0.000  0.000  0.000  0.030  0.000  0.000  0.000  0.000  0.000  0.000  0.000  0.000  0.000  0.000  0.000  0.000  0.030
   35  0.000  0.000  0.000  0.004  0.000  0.000  0.000  0.000  0.000  0.000  0.000  0.000  0.000  0.000  0.000  0.000  0.005
   36  0.000  0.000  0.000  0.046  0.000  0.000  0.000  0.000  0.000  0.000  0.000  0.000  0.000  0.000  0.000  0.000  0.047
   37  0.000  0.000  0.000  0.000  0.000  0.000  0.000  0.000  0.000  0.000  0.000  0.000  0.000  0.000  0.000  0.000  0.001
   38  0.000  0.000  0.000  0.045  0.000  0.000  0.000  0.001  0.000  0.000  0.000  0.000  0.000  0.000  0.000  0.000  0.046
   39  0.000  0.000  0.000  0.030  0.000  0.000  0.000  0.000  0.000  0.000  0.000  0.000  0.000  0.000  0.000  0.000  0.031
   40  0.000  0.000  0.000  0.023  0.000  0.000  0.000  0.000  0.000  0.000  0.000  0.000  0.000  0.000  0.000  0.000  0.023
   41  0.000  0.000  0.000  0.000  0.000  0.000  0.000  0.000  0.000  0.000  0.000  0.000  0.000  0.000  0.000  0.000  0.000
   42  0.000  0.000  0.000  0.000  0.000  0.000  0.000  0.000  0.000  0.000  0.000  0.000  0.000  0.000  0.000  0.000  0.000
   43  0.000  0.000  0.000  0.000  0.000  0.000  0.000  0.000  0.000  0.000  0.000  0.000  0.000  0.000  0.000  0.000  0.000
   44  0.000  0.000  0.000  0.000  0.000  0.000  0.000  0.000  0.000  0.000  0.000  0.000  0.000  0.000  0.000  0.000  0.000
   45  0.000  0.000  0.000  0.000  0.000  0.000  0.000  0.000  0.000  0.000  0.000  0.000  0.000  0.000  0.000  0.000  0.000
   46  0.000  0.000  0.000  0.000  0.000  0.000  0.000  0.000  0.000  0.000  0.000  0.000  0.000  0.000  0.000  0.000  0.000
   47  0.000  0.000  0.000  0.000  0.000  0.000  0.000  0.000  0.000  0.000  0.000  0.000  0.000  0.000  0.000  0.000  0.000
   48  0.000  0.000  0.000  0.000  0.000  0.000  0.000  0.000  0.000  0.000  0.000  0.000  0.000  0.000  0.000  0.000  0.000
   49  0.000  0.000  0.000  0.000  0.000  0.000  0.000  0.000  0.000  0.000  0.000  0.000  0.000  0.000  0.000  0.000  0.000
   50  0.000  0.000  0.000  0.000  0.000  0.000  0.000  0.000  0.000  0.000  0.000  0.000  0.000  0.000  0.000  0.000  0.000
   51  0.000  0.000  0.000  0.000  0.000  0.000  0.000  0.000  0.000  0.000  0.000  0.000  0.000  0.000  0.000  0.000  0.000
   52  0.000  0.000  0.000  0.000  0.000  0.000  0.000  0.000  0.000  0.000  0.000  0.000  0.000  0.000  0.000  0.000  0.000
   53  0.000  0.000  0.000  0.000  0.000  0.000  0.000  0.000  0.000  0.000  0.000  0.000  0.000  0.000  0.000  0.000  0.000
   54  0.000  0.000  0.000  0.000  0.000  0.000  0.000  0.000  0.000  0.000  0.000  0.000  0.000  0.000  0.000  0.000  0.000
   55  0.000  0.000  0.000  0.000  0.000  0.000  0.000  0.000  0.000  0.000  0.000  0.000  0.000  0.000  0.000  0.000  0.000
   56  0.000  0.000  0.000  0.000  0.000  0.000  0.000  0.000  0.000  0.000  0.000  0.000  0.000  0.000  0.000  0.000  0.000
tot    0.000  0.002  0.007  0.519  0.107  0.001  0.017  0.051  0.008  0.000  0.006  0.000  0.000  0.010  0.000  0.000  0.727
```

The filled states of r²SCAN, per eV and atom, summed from VASP's projections with a Gaussian of standard deviation 0.15 eV, and the two spectra in barns per eV and atom, are below. Rows with next to no filled states are left out.

| Binding energy (eV) | N s | N p | N d | N f | V s | V p | V d | Se s | Se p | Se d | Xe s | Xe p | At 1.5 keV | At 6 keV |
| --- | --- | --- | --- | --- | --- | --- | --- | --- | --- | --- | --- | --- | --- | --- |
| -0.4 | 0.000 | 0.000 | 0.000 | 0.000 | 0.000 | 0.000 | 0.001 | 0.000 | 0.000 | 0.000 | 0.000 | 0.000 | 4.91 | 0.11 |
| -0.2 | 0.000 | 0.000 | 0.000 | 0.000 | 0.000 | 0.000 | 0.012 | 0.000 | 0.006 | 0.000 | 0.000 | 0.000 | 16 | 0.358 |
| 0.0 | 0.000 | 0.000 | 0.000 | 0.000 | 0.000 | 0.001 | 0.046 | 0.001 | 0.023 | 0.001 | 0.000 | 0.000 | 35.4 | 0.78 |
| 0.2 | 0.000 | 0.000 | 0.000 | 0.000 | 0.000 | 0.002 | 0.089 | 0.001 | 0.037 | 0.001 | 0.000 | 0.000 | 59.3 | 1.29 |
| 0.4 | 0.000 | 0.000 | 0.000 | 0.000 | 0.001 | 0.003 | 0.142 | 0.002 | 0.051 | 0.002 | 0.000 | 0.000 | 85.1 | 1.87 |
| 0.6 | 0.000 | 0.000 | 0.000 | 0.000 | 0.001 | 0.004 | 0.158 | 0.002 | 0.071 | 0.003 | 0.000 | 0.001 | 114 | 2.59 |
| 0.8 | 0.000 | 0.000 | 0.000 | 0.000 | 0.001 | 0.004 | 0.139 | 0.003 | 0.100 | 0.003 | 0.000 | 0.001 | 147 | 3.49 |
| 1.0 | 0.000 | 0.000 | 0.000 | 0.000 | 0.001 | 0.006 | 0.130 | 0.004 | 0.133 | 0.003 | 0.000 | 0.001 | 185 | 4.55 |
| 1.2 | 0.000 | 0.000 | 0.000 | 0.000 | 0.001 | 0.008 | 0.127 | 0.004 | 0.169 | 0.004 | 0.000 | 0.002 | 225 | 5.63 |
| 1.4 | 0.000 | 0.000 | 0.000 | 0.000 | 0.002 | 0.011 | 0.127 | 0.005 | 0.203 | 0.004 | 0.000 | 0.003 | 258 | 6.52 |
| 1.6 | 0.000 | 0.000 | 0.000 | 0.000 | 0.002 | 0.011 | 0.127 | 0.004 | 0.211 | 0.004 | 0.000 | 0.004 | 278 | 7.05 |
| 1.8 | 0.000 | 0.000 | 0.000 | 0.000 | 0.002 | 0.012 | 0.132 | 0.004 | 0.219 | 0.004 | 0.000 | 0.006 | 287 | 7.31 |
| 2.0 | 0.000 | 0.000 | 0.000 | 0.000 | 0.002 | 0.012 | 0.129 | 0.004 | 0.223 | 0.004 | 0.000 | 0.007 | 285 | 7.31 |
| 2.2 | 0.000 | 0.000 | 0.000 | 0.000 | 0.002 | 0.011 | 0.106 | 0.004 | 0.199 | 0.004 | 0.000 | 0.007 | 278 | 7.39 |
| 2.4 | 0.000 | 0.000 | 0.000 | 0.000 | 0.003 | 0.010 | 0.094 | 0.004 | 0.183 | 0.003 | 0.000 | 0.012 | 309 | 9.34 |
| 2.6 | 0.000 | 0.000 | 0.000 | 0.000 | 0.003 | 0.010 | 0.083 | 0.004 | 0.168 | 0.003 | 0.000 | 0.083 | 461 | 16.9 |
| 2.8 | 0.000 | 0.001 | 0.000 | 0.000 | 0.003 | 0.011 | 0.081 | 0.005 | 0.182 | 0.003 | 0.000 | 0.409 | 769 | 31.5 |
| 3.0 | 0.000 | 0.002 | 0.000 | 0.000 | 0.004 | 0.012 | 0.081 | 0.006 | 0.201 | 0.003 | 0.000 | 0.811 | 1100 | 47.1 |
| 3.2 | 0.000 | 0.003 | 0.000 | 0.000 | 0.004 | 0.012 | 0.070 | 0.007 | 0.193 | 0.002 | 0.000 | 0.941 | 1250 | 54.4 |
| 3.4 | 0.001 | 0.005 | 0.000 | 0.000 | 0.004 | 0.012 | 0.058 | 0.008 | 0.177 | 0.002 | 0.000 | 0.814 | 1180 | 51.8 |
| 3.6 | 0.001 | 0.006 | 0.000 | 0.000 | 0.004 | 0.011 | 0.045 | 0.007 | 0.153 | 0.002 | 0.001 | 0.648 | 1030 | 45 |
| 3.8 | 0.001 | 0.007 | 0.000 | 0.000 | 0.005 | 0.010 | 0.032 | 0.006 | 0.127 | 0.002 | 0.001 | 0.570 | 889 | 38.8 |
| 4.0 | 0.001 | 0.006 | 0.000 | 0.000 | 0.005 | 0.009 | 0.024 | 0.007 | 0.120 | 0.001 | 0.001 | 0.515 | 776 | 33.5 |
| 4.2 | 0.001 | 0.005 | 0.000 | 0.000 | 0.006 | 0.010 | 0.027 | 0.009 | 0.144 | 0.002 | 0.001 | 0.416 | 637 | 26.7 |
| 4.4 | 0.000 | 0.002 | 0.000 | 0.000 | 0.007 | 0.011 | 0.029 | 0.011 | 0.162 | 0.003 | 0.000 | 0.173 | 459 | 17.9 |
| 4.6 | 0.000 | 0.001 | 0.000 | 0.000 | 0.008 | 0.012 | 0.025 | 0.011 | 0.155 | 0.003 | 0.000 | 0.030 | 309 | 10.6 |
| 4.8 | 0.000 | 0.001 | 0.000 | 0.000 | 0.008 | 0.013 | 0.022 | 0.010 | 0.156 | 0.003 | 0.000 | 0.007 | 230 | 7.01 |
| 5.0 | 0.000 | 0.002 | 0.000 | 0.000 | 0.009 | 0.010 | 0.019 | 0.008 | 0.134 | 0.002 | 0.000 | 0.003 | 199 | 5.74 |
| 5.2 | 0.001 | 0.006 | 0.000 | 0.000 | 0.011 | 0.007 | 0.018 | 0.009 | 0.136 | 0.002 | 0.000 | 0.002 | 190 | 5.42 |
| 5.4 | 0.005 | 0.048 | 0.001 | 0.000 | 0.014 | 0.006 | 0.016 | 0.009 | 0.130 | 0.002 | 0.000 | 0.002 | 195 | 5.5 |
| 5.6 | 0.016 | 0.158 | 0.003 | 0.001 | 0.016 | 0.006 | 0.015 | 0.007 | 0.139 | 0.001 | 0.000 | 0.004 | 206 | 5.73 |
| 5.8 | 0.017 | 0.168 | 0.003 | 0.001 | 0.017 | 0.006 | 0.017 | 0.006 | 0.157 | 0.002 | 0.000 | 0.005 | 203 | 5.59 |
| 6.0 | 0.006 | 0.067 | 0.001 | 0.000 | 0.017 | 0.004 | 0.015 | 0.004 | 0.130 | 0.001 | 0.000 | 0.002 | 164 | 4.54 |
| 6.2 | 0.001 | 0.009 | 0.000 | 0.000 | 0.011 | 0.001 | 0.007 | 0.002 | 0.066 | 0.001 | 0.000 | 0.000 | 102 | 2.85 |
| 6.4 | 0.000 | 0.002 | 0.000 | 0.000 | 0.003 | 0.000 | 0.003 | 0.001 | 0.023 | 0.000 | 0.000 | 0.000 | 49.3 | 1.36 |
| 6.6 | 0.000 | 0.045 | 0.002 | 0.001 | 0.001 | 0.000 | 0.001 | 0.000 | 0.005 | 0.000 | 0.000 | 0.000 | 23.1 | 0.555 |
| 6.8 | 0.000 | 0.326 | 0.013 | 0.004 | 0.000 | 0.000 | 0.000 | 0.000 | 0.001 | 0.000 | 0.000 | 0.002 | 17.5 | 0.295 |
| 7.0 | 0.000 | 0.446 | 0.017 | 0.005 | 0.000 | 0.000 | 0.000 | 0.000 | 0.001 | 0.000 | 0.000 | 0.003 | 15.6 | 0.218 |
| 7.2 | 0.000 | 0.114 | 0.004 | 0.001 | 0.000 | 0.000 | 0.000 | 0.000 | 0.000 | 0.000 | 0.000 | 0.001 | 9.17 | 0.123 |
| 7.4 | 0.000 | 0.005 | 0.000 | 0.000 | 0.000 | 0.000 | 0.000 | 0.000 | 0.000 | 0.000 | 0.000 | 0.000 | 3.05 | 0.0408 |
| 8.8 | 0.007 | 0.002 | 0.000 | 0.000 | 0.000 | 0.000 | 0.000 | 0.000 | 0.000 | 0.000 | 0.000 | 0.000 | 24.3 | 0.429 |
| 9.0 | 0.075 | 0.024 | 0.001 | 0.000 | 0.000 | 0.000 | 0.000 | 0.000 | 0.000 | 0.000 | 0.000 | 0.000 | 60.7 | 1.07 |
| 9.2 | 0.175 | 0.055 | 0.001 | 0.000 | 0.000 | 0.000 | 0.000 | 0.000 | 0.000 | 0.000 | 0.000 | 0.000 | 84.7 | 1.5 |
| 9.4 | 0.094 | 0.030 | 0.001 | 0.000 | 0.000 | 0.000 | 0.000 | 0.000 | 0.000 | 0.000 | 0.000 | 0.000 | 66.5 | 1.17 |
| 9.6 | 0.011 | 0.004 | 0.000 | 0.000 | 0.000 | 0.000 | 0.000 | 0.000 | 0.000 | 0.000 | 0.000 | 0.000 | 29.3 | 0.516 |
| 11.2 | 0.000 | 0.000 | 0.000 | 0.000 | 0.000 | 0.000 | 0.000 | 0.001 | 0.000 | 0.000 | 0.000 | 0.000 | 17.6 | 1.03 |
| 11.4 | 0.000 | 0.000 | 0.000 | 0.000 | 0.000 | 0.000 | 0.001 | 0.023 | 0.000 | 0.000 | 0.000 | 0.000 | 60 | 3.52 |
| 11.6 | 0.000 | 0.000 | 0.000 | 0.000 | 0.000 | 0.000 | 0.003 | 0.100 | 0.002 | 0.000 | 0.000 | 0.000 | 133 | 7.77 |
| 11.8 | 0.000 | 0.000 | 0.000 | 0.000 | 0.000 | 0.001 | 0.004 | 0.159 | 0.003 | 0.000 | 0.000 | 0.000 | 213 | 12.5 |
| 12.0 | 0.000 | 0.000 | 0.000 | 0.000 | 0.000 | 0.002 | 0.006 | 0.226 | 0.004 | 0.000 | 0.000 | 0.000 | 271 | 15.8 |
| 12.2 | 0.000 | 0.000 | 0.000 | 0.000 | 0.000 | 0.002 | 0.006 | 0.237 | 0.005 | 0.000 | 0.000 | 0.000 | 271 | 15.9 |
| 12.4 | 0.000 | 0.000 | 0.000 | 0.000 | 0.000 | 0.002 | 0.004 | 0.151 | 0.003 | 0.000 | 0.000 | 0.000 | 216 | 12.6 |
| 12.6 | 0.000 | 0.000 | 0.000 | 0.000 | 0.000 | 0.001 | 0.002 | 0.091 | 0.002 | 0.000 | 0.000 | 0.000 | 160 | 9.34 |
| 12.8 | 0.000 | 0.000 | 0.000 | 0.000 | 0.000 | 0.002 | 0.003 | 0.090 | 0.001 | 0.000 | 0.000 | 0.000 | 147 | 8.57 |
| 13.0 | 0.000 | 0.000 | 0.000 | 0.000 | 0.001 | 0.003 | 0.004 | 0.124 | 0.002 | 0.000 | 0.000 | 0.000 | 170 | 9.88 |
| 13.2 | 0.000 | 0.000 | 0.000 | 0.000 | 0.001 | 0.004 | 0.005 | 0.155 | 0.003 | 0.000 | 0.000 | 0.000 | 194 | 11.3 |
| 13.4 | 0.000 | 0.000 | 0.000 | 0.000 | 0.002 | 0.005 | 0.004 | 0.155 | 0.003 | 0.000 | 0.000 | 0.000 | 193 | 11.2 |
| 13.6 | 0.000 | 0.000 | 0.000 | 0.000 | 0.002 | 0.004 | 0.003 | 0.120 | 0.002 | 0.000 | 0.000 | 0.000 | 162 | 9.39 |
| 13.8 | 0.000 | 0.000 | 0.000 | 0.000 | 0.002 | 0.002 | 0.001 | 0.078 | 0.002 | 0.000 | 0.000 | 0.000 | 124 | 7.21 |
| 14.0 | 0.000 | 0.000 | 0.000 | 0.000 | 0.002 | 0.002 | 0.001 | 0.066 | 0.001 | 0.000 | 0.000 | 0.000 | 104 | 6.04 |
| 14.2 | 0.000 | 0.000 | 0.000 | 0.000 | 0.002 | 0.002 | 0.001 | 0.067 | 0.001 | 0.000 | 0.000 | 0.000 | 109 | 6.34 |
| 14.4 | 0.000 | 0.000 | 0.000 | 0.000 | 0.002 | 0.003 | 0.001 | 0.096 | 0.002 | 0.000 | 0.000 | 0.000 | 133 | 7.73 |
| 14.6 | 0.000 | 0.000 | 0.000 | 0.000 | 0.002 | 0.004 | 0.002 | 0.135 | 0.003 | 0.000 | 0.000 | 0.000 | 157 | 9.34 |
| 14.8 | 0.000 | 0.000 | 0.000 | 0.000 | 0.001 | 0.002 | 0.001 | 0.067 | 0.002 | 0.000 | 0.007 | 0.000 | 234 | 14.9 |
| 15.0 | 0.000 | 0.000 | 0.000 | 0.000 | 0.001 | 0.001 | 0.000 | 0.033 | 0.001 | 0.000 | 0.163 | 0.000 | 520 | 34.7 |
| 15.2 | 0.000 | 0.000 | 0.000 | 0.000 | 0.003 | 0.003 | 0.002 | 0.122 | 0.006 | 0.001 | 0.836 | 0.000 | 938 | 63.2 |
| 15.4 | 0.000 | 0.000 | 0.000 | 0.000 | 0.004 | 0.004 | 0.002 | 0.181 | 0.009 | 0.001 | 0.998 | 0.000 | 1040 | 69.7 |
| 15.6 | 0.000 | 0.000 | 0.000 | 0.000 | 0.003 | 0.002 | 0.001 | 0.115 | 0.006 | 0.001 | 0.310 | 0.000 | 699 | 46.3 |
| 15.8 | 0.000 | 0.000 | 0.000 | 0.000 | 0.003 | 0.002 | 0.001 | 0.090 | 0.005 | 0.001 | 0.027 | 0.000 | 327 | 21 |
| 16.0 | 0.000 | 0.000 | 0.000 | 0.000 | 0.004 | 0.001 | 0.001 | 0.092 | 0.005 | 0.001 | 0.001 | 0.000 | 145 | 8.79 |
| 16.2 | 0.000 | 0.000 | 0.000 | 0.000 | 0.002 | 0.000 | 0.000 | 0.037 | 0.002 | 0.000 | 0.000 | 0.000 | 67.4 | 3.92 |
| 16.4 | 0.000 | 0.000 | 0.000 | 0.000 | 0.000 | 0.000 | 0.000 | 0.004 | 0.000 | 0.000 | 0.000 | 0.000 | 24.2 | 1.39 |
| 24.2 | 0.014 | 0.006 | 0.001 | 0.000 | 0.000 | 0.000 | 0.000 | 0.000 | 0.000 | 0.000 | 0.000 | 0.000 | 45.4 | 0.797 |
| 24.4 | 0.150 | 0.062 | 0.007 | 0.002 | 0.000 | 0.000 | 0.000 | 0.000 | 0.000 | 0.000 | 0.000 | 0.000 | 104 | 1.82 |
| 24.6 | 0.276 | 0.113 | 0.013 | 0.003 | 0.000 | 0.000 | 0.000 | 0.000 | 0.000 | 0.000 | 0.000 | 0.000 | 128 | 2.25 |
| 24.8 | 0.088 | 0.036 | 0.004 | 0.001 | 0.000 | 0.000 | 0.000 | 0.000 | 0.000 | 0.000 | 0.000 | 0.000 | 86.1 | 1.51 |
| 25.0 | 0.005 | 0.002 | 0.000 | 0.000 | 0.000 | 0.000 | 0.000 | 0.000 | 0.000 | 0.000 | 0.000 | 0.000 | 31.3 | 0.549 |

The peaks at 1.5 keV are below. A peak's place in LAK is the energy that has the same share of the electrons above it.

| Phase | Binding energy (eV) | In LAK (eV) | Height (b/eV per atom) | Made of |
| --- | --- | --- | --- | --- |
| S1 | 3.2 ± <0.1 | 3.2 | 1250 | Xe p 80%, Se p 17% |
| S1 | 9.2 ± 0.2 | 9.4 | 84.7 | N s 98% |
| S1 | 12.1 ± 0.1 | 12.0 | 280 | Se s 98% |
| S1 | 15.3 ± <0.1 | 15.3 | 1050 | Xe s 83%, Se s 16% |
| S1 | 24.6 ± 0.4 | 25.0 | 128 | N s 98% |

## V2Se9, a competing phase

In r²SCAN, on a 4×4×4 mesh, the highest filled level is at 3.4602 eV. The settings and the last cycles are below, and then, as a sample of VASP's projections, those of the highest filled band at the first k-point. The atoms are 4 V, 18 Se, in that order.

```
ENCUT = 500
ISMEAR = 0
SIGMA = 0.03
METAGGA = R2SCAN
LORBIT = 1
RWIGS = 1.45 1.2

       N       E                     dE             d eps       ncg     rms          rms(c)
DAV:   9    -0.332045913377E+03   -0.53462E-04   -0.46781E-04  5448   0.144E-01    0.150E-02
DAV:  10    -0.332045925780E+03   -0.12403E-04   -0.12515E-04  4816   0.811E-02
   1 F= -.33204593E+03 E0= -.33204593E+03  d E =-.199198E-39

band    80 # energy    3.38323622 # occ.  2.00000000
ion      s     py     pz     px    dxy    dyz    dz2    dxz  x2-y2  fy3x2   fxyz   fyz2    fz3   fxz2   fzx2    fx3    tot
    1  0.001  0.000  0.000  0.000  0.017  0.002  0.003  0.094  0.065  0.000  0.000  0.000  0.000  0.000  0.000  0.000  0.183
    2  0.001  0.000  0.000  0.000  0.017  0.002  0.003  0.094  0.065  0.000  0.000  0.000  0.000  0.000  0.000  0.000  0.183
    3  0.001  0.000  0.000  0.000  0.017  0.002  0.003  0.094  0.065  0.000  0.000  0.000  0.000  0.000  0.000  0.000  0.183
    4  0.001  0.000  0.000  0.000  0.017  0.002  0.003  0.094  0.065  0.000  0.000  0.000  0.000  0.000  0.000  0.000  0.183
    5  0.000  0.000  0.000  0.001  0.000  0.000  0.000  0.000  0.000  0.000  0.000  0.000  0.000  0.000  0.000  0.000  0.001
    6  0.000  0.000  0.000  0.001  0.000  0.000  0.000  0.000  0.000  0.000  0.000  0.000  0.000  0.000  0.000  0.000  0.001
    7  0.000  0.002  0.002  0.003  0.000  0.000  0.000  0.000  0.000  0.000  0.000  0.000  0.000  0.000  0.000  0.000  0.008
    8  0.000  0.002  0.002  0.003  0.000  0.000  0.000  0.000  0.000  0.000  0.000  0.000  0.000  0.000  0.000  0.000  0.008
    9  0.000  0.002  0.002  0.003  0.000  0.000  0.000  0.000  0.000  0.000  0.000  0.000  0.000  0.000  0.000  0.000  0.008
   10  0.000  0.002  0.002  0.003  0.000  0.000  0.000  0.000  0.000  0.000  0.000  0.000  0.000  0.000  0.000  0.000  0.008
   11  0.000  0.003  0.001  0.001  0.000  0.000  0.000  0.000  0.000  0.000  0.000  0.000  0.000  0.000  0.000  0.000  0.006
   12  0.000  0.003  0.001  0.001  0.000  0.000  0.000  0.000  0.000  0.000  0.000  0.000  0.000  0.000  0.000  0.000  0.006
   13  0.000  0.003  0.001  0.001  0.000  0.000  0.000  0.000  0.000  0.000  0.000  0.000  0.000  0.000  0.000  0.000  0.006
   14  0.000  0.003  0.001  0.001  0.000  0.000  0.000  0.000  0.000  0.000  0.000  0.000  0.000  0.000  0.000  0.000  0.006
   15  0.000  0.004  0.001  0.007  0.000  0.000  0.000  0.000  0.000  0.000  0.000  0.000  0.000  0.000  0.000  0.000  0.012
   16  0.000  0.004  0.001  0.007  0.000  0.000  0.000  0.000  0.000  0.000  0.000  0.000  0.000  0.000  0.000  0.000  0.012
   17  0.000  0.004  0.001  0.007  0.000  0.000  0.000  0.000  0.000  0.000  0.000  0.000  0.000  0.000  0.000  0.000  0.012
   18  0.000  0.004  0.001  0.007  0.000  0.000  0.000  0.000  0.000  0.000  0.000  0.000  0.000  0.000  0.000  0.000  0.012
   19  0.000  0.000  0.000  0.001  0.000  0.000  0.000  0.000  0.000  0.000  0.000  0.000  0.000  0.000  0.000  0.000  0.001
   20  0.000  0.000  0.000  0.001  0.000  0.000  0.000  0.000  0.000  0.000  0.000  0.000  0.000  0.000  0.000  0.000  0.001
   21  0.000  0.000  0.000  0.003  0.000  0.000  0.000  0.000  0.000  0.000  0.000  0.000  0.000  0.000  0.000  0.000  0.003
   22  0.000  0.000  0.000  0.003  0.000  0.000  0.000  0.000  0.000  0.000  0.000  0.000  0.000  0.000  0.000  0.000  0.003
tot    0.005  0.039  0.014  0.053  0.068  0.009  0.011  0.378  0.263  0.002  0.001  0.000  0.001  0.001  0.002  0.001  0.851
```
